# The linear electro-optic effect: KV12Ag2Au9O36, polymorph S420

The nominal charges in KV12Ag2Au9O36 are K +1, V +5, Ag +1, Au +1 and O -2.

The modes are from r²SCAN+rVV10, and the response to a field from r²SCAN, in our DFT code.

A field changes the inverse of ε∞ by r times the field, which is the linear electro-optic effect. In a field too fast for the crystal to change its shape, r has two parts. The electrons' is −4d/n⁴ along a principal axis, from the second-harmonic tensor d that was calculated with the piezoelectricity. In pm/V, with the light's pairs xx, yy, zz, yz, xz and xy as rows and the field along x, y and z as columns, it is:

```
-1.424   0.708   0.216
 0.124   0.293   0.134
 0.304   0.095   0.228
-0.036   0.124   0.089
 0.155  -0.022   0.358
 0.565   0.144  -0.030
```

The ions' part comes from modes that both carry a dipole p and have a Raman tensor R. A field E moves the mode by p·E/ω², which changes ε∞ by 4πR/V times that. The dipoles and tensors are those calculated for the infrared and Raman spectra. Each mode gives the following to r₁₁, the largest entry of the whole, and to its own largest entry, in pm/V:

| cm⁻¹ | Symmetry | Size of p (e/√amu) | Size of R (Å²/√amu) | To r₁₁ | Its largest |
| --- | --- | --- | --- | --- | --- |
| 19.2 | A | 0.0751 | 0.653 | -0.0647 | 0.5654 |
| 26.6 | A | 0.0126 | 0.451 | -0.0123 | 0.0332 |
| 32.3 | A | 0.0928 | 0.321 | -0.0145 | 0.1414 |
| 33.4 | A | 0.0531 | 0.573 | 0.0608 | 0.1195 |
| 35.5 | A | 0.0201 | 0.791 | -0.0016 | 0.0780 |
| 38.5 | A | 0.1075 | 0.808 | 0.0204 | 0.2490 |
| 41.0 | A | 0.0375 | 0.983 | 0.0145 | 0.1119 |
| 42.7 | A | 0.0239 | 0.405 | -0.0106 | 0.0369 |
| 46.4 | A | 0.0268 | 1.118 | 0.0094 | 0.1410 |
| 48.7 | A | 0.0981 | 1.447 | 0.0030 | 0.3322 |
| 50.4 | A | 0.0478 | 1.031 | 0.0049 | 0.1285 |
| 52.0 | A | 0.0227 | 2.497 | 0.0072 | 0.1607 |
| 54.8 | A | 0.0702 | 1.083 | -0.0549 | 0.1679 |
| 56.9 | A | 0.0653 | 1.322 | 0.0558 | 0.1369 |
| 59.4 | A | 0.0403 | 0.642 | -0.0003 | 0.0476 |
| 59.9 | A | 0.0418 | 1.358 | 0.0011 | 0.1015 |
| 61.1 | A | 0.0537 | 0.689 | -0.0312 | 0.0639 |
| 63.2 | A | 0.0319 | 0.808 | -0.0019 | 0.0387 |
| 65.0 | A | 0.0845 | 1.227 | -0.1021 | 0.1445 |
| 65.5 | A | 0.0443 | 0.904 | -0.0291 | 0.0372 |
| 68.3 | A | 0.0123 | 0.952 | 0.0041 | 0.0191 |
| 70.4 | A | 0.0293 | 1.004 | -0.0071 | 0.0307 |
| 72.0 | A | 0.0555 | 2.379 | -0.1786 | 0.2731 |
| 73.5 | A | 0.1075 | 0.920 | 0.0011 | 0.0849 |
| 75.4 | A | 0.0524 | 2.296 | -0.0388 | 0.2937 |
| 78.8 | A | 0.0289 | 0.790 | 0.0146 | 0.0417 |
| 80.5 | A | 0.0637 | 2.741 | -0.0443 | 0.3728 |
| 82.9 | A | 0.0692 | 0.738 | -0.0321 | 0.0801 |
| 84.0 | A | 0.0639 | 1.166 | 0.0363 | 0.0906 |
| 86.6 | A | 0.0554 | 2.224 | -0.0146 | 0.0843 |
| 88.4 | A | 0.0453 | 2.206 | -0.0001 | 0.0878 |
| 90.1 | A | 0.0679 | 2.397 | -0.0724 | 0.0756 |
| 90.2 | A | 0.0473 | 1.535 | 0.0021 | 0.0594 |
| 90.9 | A | 0.0896 | 1.034 | -0.0141 | 0.0669 |
| 94.0 | A | 0.0105 | 1.338 | 0.0014 | 0.0076 |
| 96.4 | A | 0.1255 | 1.327 | 0.0625 | 0.0864 |
| 97.6 | A | 0.0447 | 1.591 | 0.0193 | 0.0373 |
| 101.0 | A | 0.1097 | 0.903 | -0.0022 | 0.0584 |
| 104.5 | A | 0.0311 | 1.616 | 0.0076 | 0.0201 |
| 106.5 | A | 0.0630 | 2.347 | 0.0171 | 0.0810 |
| 108.5 | A | 0.0423 | 1.454 | -0.0339 | 0.0339 |
| 109.1 | A | 0.0644 | 2.084 | -0.0232 | 0.0614 |
| 112.6 | A | 0.0909 | 0.897 | 0.0150 | 0.0496 |
| 115.8 | A | 0.1042 | 1.404 | -0.0904 | 0.0904 |
| 120.7 | A | 0.0706 | 1.176 | -0.0016 | 0.0296 |
| 123.8 | A | 0.1220 | 1.621 | 0.0726 | 0.0726 |
| 124.4 | A | 0.1269 | 1.700 | 0.1339 | 0.1339 |
| 126.3 | A | 0.0754 | 1.781 | 0.0418 | 0.0506 |
| 128.0 | A | 0.1331 | 0.795 | 0.0369 | 0.0369 |
| 130.2 | A | 0.1126 | 1.183 | 0.0413 | 0.0500 |
| 137.4 | A | 0.1507 | 1.866 | 0.0632 | 0.0915 |
| 140.2 | A | 0.0716 | 2.070 | 0.0805 | 0.0805 |
| 148.1 | A | 0.2114 | 1.222 | 0.0031 | 0.1055 |
| 149.1 | A | 0.2713 | 0.913 | -0.0115 | 0.0813 |
| 152.8 | A | 0.1921 | 0.654 | 0.0006 | 0.0226 |
| 154.5 | A | 0.0601 | 1.620 | -0.0240 | 0.0240 |
| 158.8 | A | 0.0771 | 1.457 | -0.0004 | 0.0275 |
| 159.6 | A | 0.0975 | 1.178 | -0.0040 | 0.0324 |
| 166.0 | A | 0.0764 | 1.434 | -0.0003 | 0.0310 |
| 168.6 | A | 0.1415 | 1.391 | -0.0046 | 0.0394 |
| 169.4 | A | 0.0707 | 1.492 | 0.0262 | 0.0370 |
| 173.0 | A | 0.1410 | 1.115 | -0.0015 | 0.0341 |
| 175.9 | A | 0.0445 | 1.200 | -0.0003 | 0.0093 |
| 179.6 | A | 0.0739 | 2.023 | -0.0053 | 0.0279 |
| 181.7 | A | 0.1317 | 1.143 | -0.0125 | 0.0285 |
| 187.9 | A | 0.1011 | 2.278 | 0.0000 | 0.0350 |
| 189.1 | A | 0.0747 | 2.845 | -0.0005 | 0.0379 |
| 192.9 | A | 0.0366 | 3.060 | -0.0002 | 0.0219 |
| 195.1 | A | 0.1243 | 1.582 | -0.0125 | 0.0516 |
| 203.3 | A | 0.0151 | 2.810 | 0.0013 | 0.0062 |
| 203.7 | A | 0.0945 | 1.592 | -0.0002 | 0.0166 |
| 207.3 | A | 0.1090 | 1.886 | 0.0066 | 0.0244 |
| 211.2 | A | 0.0383 | 1.675 | 0.0003 | 0.0066 |
| 219.8 | A | 0.1055 | 2.664 | -0.0066 | 0.0451 |
| 223.1 | A | 0.1288 | 1.850 | -0.0034 | 0.0284 |
| 228.4 | A | 0.0798 | 1.800 | 0.0048 | 0.0127 |
| 232.5 | A | 0.0757 | 1.140 | -0.0109 | 0.0109 |
| 235.8 | A | 0.1039 | 0.813 | 0.0010 | 0.0116 |
| 239.7 | A | 0.0384 | 1.889 | 0.0064 | 0.0078 |
| 241.0 | A | 0.1275 | 1.564 | 0.0011 | 0.0261 |
| 242.8 | A | 0.1237 | 2.150 | -0.0098 | 0.0282 |
| 246.9 | A | 0.0946 | 2.256 | 0.0091 | 0.0228 |
| 250.9 | A | 0.1503 | 2.606 | -0.0041 | 0.0377 |
| 251.5 | A | 0.1519 | 3.069 | 0.0139 | 0.0396 |
| 253.0 | A | 0.0574 | 1.719 | -0.0032 | 0.0068 |
| 255.3 | A | 0.0725 | 1.846 | -0.0001 | 0.0135 |
| 259.2 | A | 0.1246 | 2.069 | 0.0054 | 0.0166 |
| 265.2 | A | 0.0330 | 2.449 | 0.0028 | 0.0092 |
| 268.7 | A | 0.3190 | 2.013 | -0.0128 | 0.0328 |
| 276.4 | A | 0.2850 | 1.755 | -0.0002 | 0.0293 |
| 277.0 | A | 0.0552 | 1.171 | -0.0041 | 0.0057 |
| 280.4 | A | 0.3406 | 1.946 | -0.0003 | 0.0561 |
| 284.0 | A | 0.1629 | 1.948 | -0.0163 | 0.0271 |
| 285.1 | A | 0.1934 | 1.926 | -0.0013 | 0.0308 |
| 289.3 | A | 0.5535 | 1.150 | -0.0046 | 0.0462 |
| 290.2 | A | 0.2524 | 1.173 | 0.0018 | 0.0189 |
| 293.3 | A | 0.3281 | 1.557 | 0.0003 | 0.0281 |
| 296.0 | A | 0.2394 | 1.367 | 0.0006 | 0.0200 |
| 296.9 | A | 0.1807 | 1.327 | 0.0004 | 0.0144 |
| 301.7 | A | 0.3404 | 1.515 | 0.0136 | 0.0368 |
| 302.2 | A | 0.2032 | 1.531 | 0.0075 | 0.0202 |
| 310.1 | A | 0.0480 | 4.016 | 0.0059 | 0.0113 |
| 311.6 | A | 0.0801 | 2.837 | 0.0081 | 0.0115 |
| 317.9 | A | 0.0666 | 1.743 | 0.0003 | 0.0048 |
| 318.8 | A | 0.0528 | 1.501 | 0.0011 | 0.0051 |
| 320.7 | A | 0.0390 | 1.373 | -0.0004 | 0.0033 |
| 324.0 | A | 0.0169 | 2.578 | 0.0003 | 0.0029 |
| 327.3 | A | 0.0200 | 1.986 | 0.0008 | 0.0016 |
| 327.5 | A | 0.3103 | 1.762 | -0.0265 | 0.0280 |
| 330.4 | A | 0.2510 | 1.404 | -0.0204 | 0.0204 |
| 331.9 | A | 0.2245 | 2.095 | -0.0064 | 0.0185 |
| 333.9 | A | 0.2930 | 1.318 | 0.0117 | 0.0162 |
| 336.4 | A | 0.3486 | 2.510 | -0.0007 | 0.0617 |
| 338.8 | A | 0.2741 | 1.839 | -0.0093 | 0.0264 |
| 339.7 | A | 0.2728 | 2.638 | -0.0226 | 0.0364 |
| 343.5 | A | 0.0930 | 1.700 | -0.0124 | 0.0124 |
| 356.4 | A | 0.2449 | 2.749 | -0.0274 | 0.0302 |
| 362.1 | A | 0.0782 | 2.120 | -0.0090 | 0.0102 |
| 369.1 | A | 0.0656 | 3.048 | -0.0012 | 0.0077 |
| 443.1 | A | 0.0918 | 3.424 | -0.0107 | 0.0120 |
| 464.9 | A | 0.0819 | 3.266 | -0.0020 | 0.0112 |
| 473.9 | A | 0.0624 | 2.183 | 0.0005 | 0.0039 |
| 477.5 | A | 0.1857 | 2.278 | -0.0041 | 0.0143 |
| 486.6 | A | 0.0120 | 2.037 | -0.0005 | 0.0006 |
| 494.1 | A | 0.1543 | 0.936 | -0.0032 | 0.0040 |
| 497.5 | A | 0.1878 | 2.350 | -0.0134 | 0.0140 |
| 500.9 | A | 0.3841 | 2.603 | -0.0286 | 0.0286 |
| 508.9 | A | 0.1979 | 0.923 | 0.0000 | 0.0045 |
| 518.0 | A | 0.2228 | 7.587 | 0.0000 | 0.0321 |
| 532.7 | A | 0.1476 | 9.982 | 0.0072 | 0.0285 |
| 537.4 | A | 0.2208 | 7.167 | -0.0020 | 0.0279 |
| 539.7 | A | 0.3135 | 3.953 | -0.0023 | 0.0229 |
| 543.1 | A | 0.4678 | 10.029 | -0.0057 | 0.0763 |
| 545.8 | A | 0.3548 | 1.526 | 0.0000 | 0.0127 |
| 546.9 | A | 0.2159 | 7.953 | -0.0008 | 0.0383 |
| 547.6 | A | 0.2030 | 9.415 | 0.0038 | 0.0377 |
| 550.3 | A | 0.1948 | 3.909 | 0.0030 | 0.0156 |
| 550.8 | A | 0.4160 | 1.900 | -0.0002 | 0.0161 |
| 555.8 | A | 0.2663 | 3.846 | 0.0042 | 0.0277 |
| 559.4 | A | 0.1541 | 1.863 | 0.0000 | 0.0039 |
| 563.3 | A | 0.1156 | 2.156 | -0.0005 | 0.0053 |
| 667.6 | A | 3.9308 | 5.153 | -0.0012 | 0.2413 |
| 669.6 | A | 2.9586 | 7.797 | 0.0001 | 0.2783 |
| 725.4 | A | 0.1974 | 7.909 | 0.0035 | 0.0193 |
| 733.7 | A | 1.0228 | 5.842 | -0.0180 | 0.0700 |
| 754.5 | A | 0.4349 | 6.176 | -0.0186 | 0.0230 |
| 759.2 | A | 0.2603 | 4.040 | -0.0051 | 0.0174 |
| 775.8 | A | 0.2685 | 3.140 | -0.0004 | 0.0062 |
| 786.5 | A | 1.1595 | 8.633 | -0.1202 | 0.1202 |
| 803.5 | A | 1.0349 | 7.532 | 0.0113 | 0.0523 |
| 810.6 | A | 2.2625 | 5.746 | -0.1311 | 0.1311 |
| 813.6 | A | 0.5068 | 4.107 | 0.0003 | 0.0171 |
| 817.1 | A | 1.8697 | 6.967 | 0.0165 | 0.1377 |
| 833.8 | A | 1.1725 | 13.394 | 0.1795 | 0.1795 |
| 840.1 | A | 0.4686 | 21.143 | 0.0383 | 0.0838 |
| 845.0 | A | 1.4920 | 10.239 | 0.0575 | 0.1267 |
| 849.0 | A | 0.9160 | 4.272 | 0.0005 | 0.0254 |
| 859.8 | A | 0.4086 | 7.152 | 0.0017 | 0.0127 |
| 867.9 | A | 0.8804 | 4.392 | 0.0045 | 0.0379 |
| 873.7 | A | 0.2818 | 4.191 | 0.0011 | 0.0126 |
| 876.6 | A | 0.8050 | 7.980 | 0.0021 | 0.0503 |
| 885.7 | A | 0.6819 | 4.999 | 0.0428 | 0.0428 |
| 894.2 | A | 0.7012 | 14.480 | -0.0458 | 0.0899 |
| 915.7 | A | 0.4745 | 16.215 | -0.0033 | 0.0403 |
| 924.3 | A | 0.6278 | 33.490 | -0.1457 | 0.1567 |
| 944.0 | A | 1.4766 | 6.845 | 0.0000 | 0.0435 |
| 960.5 | A | 0.6022 | 12.508 | 0.0756 | 0.0756 |
| 978.6 | A | 0.3937 | 23.302 | 0.0096 | 0.0471 |
| 983.8 | A | 1.0939 | 14.384 | 0.0137 | 0.0801 |
| 988.0 | A | 0.2221 | 7.295 | 0.0034 | 0.0102 |
| 990.7 | A | 0.4360 | 30.838 | -0.0598 | 0.0789 |
| 994.2 | A | 0.4110 | 37.987 | 0.0486 | 0.0697 |
| 996.5 | A | 0.2530 | 17.980 | -0.0058 | 0.0202 |
| 1003.7 | A | 2.4274 | 8.836 | -0.0003 | 0.0922 |
| 1009.7 | A | 0.4726 | 37.761 | 0.0716 | 0.1008 |
| 1012.4 | A | 0.4062 | 32.334 | 0.0012 | 0.0712 |
| 1026.8 | A | 0.3584 | 11.591 | 0.0002 | 0.0270 |

Together with the electrons' part, the tensor at zero strain is:

```
-1.656   1.028   0.075
 0.255   0.339   0.093
 0.639   0.627  -0.367
-0.227   0.534  -0.257
 0.217   0.320   0.016
 0.714   0.324  -0.092
```

So r₁₁ is -1.424 from the electrons plus -0.232 from the ions, or -1.656 pm/V. The estimate for d gives an error of 0.001, an error of 0.346 Å² in each atom's Raman slopes 0.055, the tests of the frequencies 0.002 and the error of ε∞ 0.000, which is 0.055 in quadrature. A slow field also strains the crystal, which adds a part that isn't included. The light's frequency is taken as zero.

The error bars are numerical, and rounded up. They leave out the functional's own error, which is usually the larger, and all effects of temperature.
